# A shear to the peak of the stress for F2-1: Y2Si3Se3F30

Its self-consistent runs. A gap that is reported also takes in k-points off these meshes
| Program | Functional | Cutoff (eV) | Cell | Å³/atom | k-points | Energy (eV) | Band edges on its mesh (eV) | Pressure (GPa) | Largest force (eV/Å) |
| --- | --- | --- | --- | --- | --- | --- | --- | --- | --- |
| Our DFT code | r2scan+rvv10 | 500 | Y2Si3Se3F30 | 14.144 | 18 | −50371.33380 | 0.4772 6.0214 | −0.061 | 0.0016 |
| Our DFT code | r2scan+rvv10 | 500 | Y2Si3Se3F30 | 14.286 | 18 | −50371.32676 | 0.3692 5.9288 | −0.236 | 0.0020 |
| Our DFT code | r2scan+rvv10 | 500 | Y2Si3Se3F30 | 14.286 | 18 | −50371.31724 | 0.3839 5.9084 | −0.403 | 0.0020 |
| Our DFT code | r2scan+rvv10 | 500 | Y2Si3Se3F30 | 14.286 | 18 | −50371.32850 | 0.3785 5.9270 | −0.187 | 0.0012 |
| Our DFT code | r2scan+rvv10 | 500 | Y2Si3Se3F30 | 14.144 | 18 | −50371.33077 | 0.4673 6.0126 | −0.043 | 0.0019 |
| Our DFT code | r2scan+rvv10 | 500 | Y2Si3Se3F30 | 14.144 | 18 | −50371.33260 | 0.4720 6.0218 | −0.056 | 0.0013 |
| Our DFT code | r2scan+rvv10 | 500 | Y2Si3Se3F30 | 14.101 | 18 | −50371.33412 | 0.5096 6.0514 | 0.005 | 0.0024 |
| Our DFT code | r2scan+rvv10 | 500 | Y2Si3Se3F30 | 14.104 | 18 | −50371.33413 | 0.5073 6.0491 | 0.000 | 0.0007 |
| Our DFT code | r2scan+rvv10 | 500 | Y2Si3Se3F30 | 13.985 | 18 | −50371.30743 | 0.5941 6.1085 | 0.215 | 0.0013 |
| Our DFT code | r2scan+rvv10 | 500 | Y2Si3Se3F30 | 14.169 | 18 | −50371.31130 | 0.4597 5.9828 | −0.048 | 0.0019 |
| Our DFT code | r2scan+rvv10 | 500 | Y2Si3Se3F30 | 14.136 | 18 | −50371.31143 | 0.4853 6.0051 | −0.000 | 0.0019 |
| Our DFT code | r2scan+rvv10 | 500 | Y2Si3Se3F30 | 14.178 | 18 | −50371.24491 | 0.4500 5.9518 | 0.094 | 0.0023 |
| Our DFT code | r2scan+rvv10 | 500 | Y2Si3Se3F30 | 14.257 | 18 | −50371.24637 | 0.3937 5.9026 | 0.017 | 0.0019 |
| Our DFT code | r2scan+rvv10 | 500 | Y2Si3Se3F30 | 14.278 | 18 | −50371.24645 | 0.3787 5.8886 | −0.002 | 0.0019 |
| Our DFT code | r2scan+rvv10 | 500 | Y2Si3Se3F30 | 14.283 | 18 | −50371.24642 | 0.3754 5.8859 | −0.003 | 0.0012 |
| Our DFT code | r2scan+rvv10 | 500 | Y2Si3Se3F30 | 14.430 | 18 | −50371.16210 | 0.2787 5.7746 | 0.100 | 0.0018 |
| Our DFT code | r2scan+rvv10 | 500 | Y2Si3Se3F30 | 14.534 | 18 | −50371.17464 | 0.2246 5.7143 | 0.040 | 0.0019 |
| Our DFT code | r2scan+rvv10 | 500 | Y2Si3Se3F30 | 14.622 | 18 | −50371.19572 | 0.1784 5.6644 | −0.036 | 0.0019 |
| Our DFT code | r2scan+rvv10 | 500 | Y2Si3Se3F30 | 14.708 | 18 | −50371.20917 | 0.1204 5.6214 | −0.125 | 0.0017 |
| Our DFT code | r2scan+rvv10 | 500 | Y2Si3Se3F30 | 14.639 | 18 | −50371.21741 | 0.1590 5.6811 | −0.061 | 0.0019 |
| Our DFT code | r2scan+rvv10 | 500 | Y2Si3Se3F30 | 14.581 | 18 | −50371.21860 | 0.1953 5.7220 | −0.002 | 0.0015 |
| Our DFT code | r2scan+rvv10 | 500 | Y2Si3Se3F30 | 14.576 | 18 | −50371.21864 | 0.1988 5.7257 | 0.000 | 0.0022 |
| Our DFT code | r2scan+rvv10 | 500 | Y2Si3Se3F30 | 14.209 | 18 | −50371.28273 | 0.4293 5.9440 | −0.019 | 0.0027 |
| Our DFT code | r2scan+rvv10 | 500 | Y2Si3Se3F30 | 14.193 | 18 | −50371.28275 | 0.4417 5.9545 | −0.004 | 0.0016 |
| Our DFT code | r2scan+rvv10 | 500 | Y2Si3Se3F30 | 14.187 | 18 | −50371.28273 | 0.4459 5.9584 | 0.003 | 0.0017 |
| Our DFT code | r2scan+rvv10 | 500 | Y2Si3Se3F30 | 14.356 | 18 | −50371.20518 | 0.3254 5.8299 | 0.039 | 0.0014 |
| Our DFT code | r2scan+rvv10 | 500 | Y2Si3Se3F30 | 14.411 | 18 | −50371.20736 | 0.2914 5.7992 | 0.010 | 0.0021 |
| Our DFT code | r2scan+rvv10 | 500 | Y2Si3Se3F30 | 14.496 | 18 | −50371.21401 | 0.2488 5.7538 | −0.009 | 0.0011 |
| Our DFT code | r2scan+rvv10 | 500 | Y2Si3Se3F30 | 14.579 | 18 | −50371.22490 | 0.2045 5.7081 | −0.062 | 0.0018 |
| Our DFT code | r2scan+rvv10 | 500 | Y2Si3Se3F30 | 14.624 | 18 | −50371.22886 | 0.1738 5.6909 | −0.090 | 0.0011 |
| Our DFT code | r2scan+rvv10 | 500 | Y2Si3Se3F30 | 14.575 | 18 | −50371.23037 | 0.2050 5.7246 | −0.032 | 0.0024 |
| Our DFT code | r2scan+rvv10 | 500 | Y2Si3Se3F30 | 14.540 | 18 | −50371.23074 | 0.2271 5.7499 | 0.005 | 0.0013 |
| Our DFT code | r2scan+rvv10 | 500 | Y2Si3Se3F30 | 14.543 | 18 | −50371.23075 | 0.2252 5.7474 | 0.000 | 0.0019 |
| Our DFT code | r2scan+rvv10 | 500 | Y2Si3Se3F30 | 14.235 | 18 | −50371.26551 | 0.4100 5.9217 | −0.005 | 0.0020 |
| Our DFT code | r2scan+rvv10 | 500 | Y2Si3Se3F30 | 14.231 | 18 | −50371.26552 | 0.4129 5.9244 | −0.002 | 0.0011 |
| Our DFT code | r2scan+rvv10 | 500 | Y2Si3Se3F30 | 14.331 | 18 | −50371.22637 | 0.3419 5.8510 | 0.006 | 0.0021 |
| Our DFT code | r2scan+rvv10 | 500 | Y2Si3Se3F30 | 14.347 | 18 | −50371.22660 | 0.3314 5.8417 | −0.001 | 0.0021 |
| Our DFT code | r2scan+rvv10 | 500 | Y2Si3Se3F30 | 14.361 | 18 | −50371.22668 | 0.3230 5.8361 | 0.003 | 0.0016 |
| Our DFT code | r2scan+rvv10 | 500 | Y2Si3Se3F30 | 14.368 | 18 | −50371.22664 | 0.3191 5.8324 | 0.002 | 0.0014 |
| Our DFT code | r2scan+rvv10 | 500 | Y2Si3Se3F30 | 14.423 | 18 | −50371.22749 | 0.2937 5.8073 | 0.014 | 0.0011 |
| Our DFT code | r2scan+rvv10 | 500 | Y2Si3Se3F30 | 14.492 | 18 | −50371.23263 | 0.2638 5.7723 | 0.010 | 0.0017 |
| Our DFT code | r2scan+rvv10 | 500 | Y2Si3Se3F30 | 14.560 | 18 | −50371.23227 | 0.2226 5.7352 | −0.023 | 0.0022 |
| Our DFT code | r2scan+rvv10 | 500 | Y2Si3Se3F30 | 14.523 | 18 | −50371.23519 | 0.2419 5.7595 | 0.001 | 0.0007 |
| Our DFT code | r2scan+rvv10 | 500 | Y2Si3Se3F30 | 14.521 | 18 | −50371.23538 | 0.2418 5.7622 | 0.001 | 0.0018 |
